# Phonons of KRbV4AgAuO12 in DFT: K3RbV8Ag3AuO24

Calculated with VASP (r²SCAN+rVV10) and phonopy.

## The displacements

| Run | Atom | Displacement (Å) | Energy above the undisplaced cell (meV) | Restoring force over displacement (eV/Å²) | Electronic steps |
| --- | --- | --- | --- | --- | --- |
| 1 | O 1 | 0.0169 0.0108 0.0001 | 3.31 | 13.784 | 20 |
| 2 | O 1 | −0.0033 0.0000 0.0197 | 1.59 | 7.609 | 20 |
| 3 | O 4 | 0.0169 0.0108 0.0001 | 4.73 | 20.723 | 20 |
| 4 | O 4 | −0.0033 0.0000 0.0197 | 2.31 | 11.045 | 20 |
| 5 | O 7 | 0.0169 0.0108 0.0001 | 1.87 | 6.910 | 20 |
| 6 | O 7 | −0.0033 0.0000 0.0197 | 7.34 | 35.816 | 20 |
| 7 | O 10 | 0.0169 0.0108 0.0001 | 4.72 | 22.152 | 20 |
| 8 | O 10 | −0.0033 0.0000 0.0197 | 2.28 | 11.835 | 20 |
| 9 | O 13 | 0.0169 0.0108 0.0001 | 3.16 | 13.583 | 20 |
| 10 | O 13 | −0.0033 0.0000 0.0197 | 1.27 | 6.993 | 20 |
| 11 | O 16 | 0.0169 0.0108 0.0001 | 6.21 | 28.091 | 20 |
| 12 | O 16 | −0.0033 0.0000 0.0197 | 1.17 | 5.761 | 20 |
| 13 | O 19 | 0.0169 0.0108 0.0001 | 3.49 | 14.867 | 20 |
| 14 | O 19 | −0.0033 0.0000 0.0197 | 1.53 | 7.417 | 20 |
| 15 | O 22 | 0.0169 0.0108 0.0001 | 4.79 | 22.354 | 20 |
| 16 | O 22 | −0.0033 0.0000 0.0197 | 1.72 | 9.070 | 20 |
| 17 | O 25 | 0.0169 0.0108 0.0001 | 3.66 | 15.984 | 20 |
| 18 | O 25 | −0.0033 0.0000 0.0197 | 1.52 | 7.709 | 20 |
| 19 | O 28 | 0.0169 0.0108 0.0001 | 2.03 | 7.244 | 20 |
| 20 | O 28 | −0.0033 0.0000 0.0197 | 5.45 | 27.207 | 20 |
| 21 | O 31 | 0.0169 0.0108 0.0001 | 2.06 | 7.412 | 20 |
| 22 | O 31 | −0.0033 0.0000 0.0197 | 8.37 | 42.456 | 20 |
| 23 | O 34 | 0.0169 0.0108 0.0001 | 1.87 | 6.603 | 20 |
| 24 | O 34 | −0.0033 0.0000 0.0197 | 7.10 | 36.180 | 20 |
| 25 | K 37 | 0.0169 0.0108 0.0001 | 1.10 | 2.977 | 20 |
| 26 | K 37 | −0.0033 0.0000 0.0197 | 0.49 | 2.272 | 20 |
| 27 | V 40 | 0.0169 0.0108 0.0001 | 8.05 | 37.669 | 20 |
| 28 | V 40 | −0.0033 0.0000 0.0197 | 10.09 | 51.274 | 19 |
| 29 | V 43 | 0.0169 0.0108 0.0001 | 8.99 | 43.466 | 20 |
| 30 | V 43 | −0.0033 0.0000 0.0197 | 5.91 | 29.254 | 20 |
| 31 | V 46 | 0.0169 0.0108 0.0001 | 7.76 | 36.978 | 20 |
| 32 | V 46 | −0.0033 0.0000 0.0197 | 8.96 | 44.548 | 20 |
| 33 | V 49 | 0.0169 0.0108 0.0001 | 7.04 | 33.187 | 20 |
| 34 | V 49 | −0.0033 0.0000 0.0197 | 9.45 | 46.559 | 20 |
| 35 | Rb 52 | 0.0169 0.0108 0.0001 | 1.06 | 2.991 | 20 |
| 36 | Rb 52 | −0.0033 0.0000 0.0197 | 0.44 | 2.348 | 20 |
| 37 | Ag 55 | 0.0169 0.0108 0.0001 | 1.00 | 2.608 | 20 |
| 38 | Ag 55 | −0.0033 0.0000 0.0197 | 0.91 | 4.488 | 20 |
| 39 | Au 58 | 0.0169 0.0108 0.0001 | 2.61 | 10.416 | 20 |
| 40 | Au 58 | −0.0033 0.0000 0.0197 | 3.54 | 18.034 | 20 |
| 41 | O 1 | −0.0169 −0.0108 −0.0001 | 3.10 | 13.683 | 20 |
| 42 | O 1 | 0.0033 0.0000 −0.0197 | 1.43 | 7.438 | 20 |
| 43 | O 4 | −0.0169 −0.0108 −0.0001 | 4.67 | 21.710 | 20 |
| 44 | O 4 | 0.0033 0.0000 −0.0197 | 2.04 | 10.661 | 20 |
| 45 | O 7 | −0.0169 −0.0108 −0.0001 | 1.89 | 7.231 | 20 |
| 46 | O 7 | 0.0033 0.0000 −0.0197 | 7.71 | 39.455 | 20 |
| 47 | O 10 | −0.0169 −0.0108 −0.0001 | 4.79 | 20.803 | 20 |
| 48 | O 10 | 0.0033 0.0000 −0.0197 | 2.51 | 12.162 | 20 |
| 49 | O 13 | −0.0169 −0.0108 −0.0001 | 3.20 | 13.576 | 20 |
| 50 | O 13 | 0.0033 0.0000 −0.0197 | 1.55 | 7.090 | 20 |
| 51 | O 16 | −0.0169 −0.0108 −0.0001 | 6.38 | 30.247 | 20 |
| 52 | O 16 | 0.0033 0.0000 −0.0197 | 1.17 | 5.944 | 20 |
| 53 | O 19 | −0.0169 −0.0108 −0.0001 | 3.40 | 14.950 | 20 |
| 54 | O 19 | 0.0033 0.0000 −0.0197 | 1.48 | 7.626 | 20 |
| 55 | O 22 | −0.0169 −0.0108 −0.0001 | 4.84 | 21.239 | 20 |
| 56 | O 22 | 0.0033 0.0000 −0.0197 | 1.95 | 9.288 | 20 |
| 57 | O 25 | −0.0169 −0.0108 −0.0001 | 3.63 | 15.843 | 20 |
| 58 | O 25 | 0.0033 0.0000 −0.0197 | 1.54 | 7.532 | 20 |
| 59 | O 28 | −0.0169 −0.0108 −0.0001 | 1.81 | 7.318 | 20 |
| 60 | O 28 | 0.0033 0.0000 −0.0197 | 5.77 | 28.903 | 20 |
| 61 | O 31 | −0.0169 −0.0108 −0.0001 | 1.79 | 7.180 | 20 |
| 62 | O 31 | 0.0033 0.0000 −0.0197 | 7.78 | 38.332 | 20 |
| 63 | O 34 | −0.0169 −0.0108 −0.0001 | 1.68 | 6.504 | 20 |
| 64 | O 34 | 0.0033 0.0000 −0.0197 | 6.62 | 32.508 | 20 |
| 65 | K 37 | −0.0169 −0.0108 −0.0001 | 1.01 | 2.970 | 20 |
| 66 | K 37 | 0.0033 0.0000 −0.0197 | 0.43 | 2.302 | 19 |
| 67 | V 40 | −0.0169 −0.0108 −0.0001 | 8.12 | 38.480 | 20 |
| 68 | V 40 | 0.0033 0.0000 −0.0197 | 9.51 | 46.823 | 20 |
| 69 | V 43 | −0.0169 −0.0108 −0.0001 | 8.88 | 41.265 | 20 |
| 70 | V 43 | 0.0033 0.0000 −0.0197 | 5.17 | 26.213 | 19 |
| 71 | V 46 | −0.0169 −0.0108 −0.0001 | 7.90 | 36.721 | 20 |
| 72 | V 46 | 0.0033 0.0000 −0.0197 | 9.68 | 48.696 | 20 |
| 73 | V 49 | −0.0169 −0.0108 −0.0001 | 7.46 | 34.663 | 20 |
| 74 | V 49 | 0.0033 0.0000 −0.0197 | 10.13 | 51.377 | 20 |
| 75 | Rb 52 | −0.0169 −0.0108 −0.0001 | 1.05 | 2.941 | 20 |
| 76 | Rb 52 | 0.0033 0.0000 −0.0197 | 0.47 | 2.284 | 20 |
| 77 | Ag 55 | −0.0169 −0.0108 −0.0001 | 0.94 | 2.549 | 20 |
| 78 | Ag 55 | 0.0033 0.0000 −0.0197 | 0.93 | 4.606 | 20 |
| 79 | Au 58 | −0.0169 −0.0108 −0.0001 | 2.48 | 10.375 | 20 |
| 80 | Au 58 | 0.0033 0.0000 −0.0197 | 3.68 | 18.159 | 20 |

## The run that the report quotes

```
DAV:  13    -0.806021658040E+03   -0.30105E-04   -0.29973E-04  7776   0.107E-01    0.283E-02
DAV:  14    -0.806021675089E+03   -0.17049E-04   -0.17301E-04  7704   0.854E-02    0.597E-02
DAV:  15    -0.806021685768E+03   -0.10679E-04   -0.10398E-04  6360   0.573E-02    0.309E-02
DAV:  16    -0.806021692130E+03   -0.63626E-05   -0.63201E-05  5144   0.439E-02    0.347E-02
DAV:  17    -0.806021696151E+03   -0.40203E-05   -0.39814E-05  5032   0.343E-02    0.832E-03
DAV:  18    -0.806021698526E+03   -0.23753E-05   -0.24900E-05  4896   0.275E-02    0.499E-03
DAV:  19    -0.806021700306E+03   -0.17804E-05   -0.15304E-05  4672   0.215E-02
   1 F= -.80602170E+03 E0= -.80602170E+03  d E =-.123960E-48
```

```
  FREE ENERGIE OF THE ION-ELECTRON SYSTEM (eV)
  ---------------------------------------------------
  free  energy   TOTEN  =      -806.02170031 eV

  energy  without entropy=     -806.02170031  energy(sigma->0) =     -806.02170031
 POSITION                                       TOTAL-FORCE (eV/Angst)
 -----------------------------------------------------------------------------------
      1.59409      3.57325      2.99046        -0.006452     -0.010993     -0.009607
     -6.79259      5.35988      2.94942        -0.005001      0.000000     -0.004250
      1.59409      7.14651      2.99046        -0.006452      0.010993     -0.009607
     -3.28773      8.93314      4.23060         0.000372     -0.001567     -0.000027
     -3.28773      5.35988      4.23060        -0.005279      0.000000     -0.005309
     -3.28773      1.78663      4.23060         0.000372      0.001567     -0.000027
      1.76944      5.35988      7.40332        -0.216762      0.000000      0.667662
     -6.61724      7.14651      7.36228        -0.004047      0.001914      0.004978
     -6.61724      3.57326      7.36228        -0.004047     -0.001914      0.004978
     -0.41041      8.93314      2.40419         0.003715      0.000973      0.004299
     -0.41041      5.35988      2.40419         0.001181     -0.000000      0.002500
     -0.41041      1.78663      2.40419         0.003715     -0.000973      0.004299
      4.36849      5.35988      6.18441        -0.040889      0.000000      0.028334
     -4.01819      7.14651      6.14337         0.006164      0.003500      0.009630
     -4.01819      3.57326      6.14337         0.006164     -0.003500      0.009630
     -1.97090      8.93314      6.50929        -0.002635      0.001231     -0.000755
     -1.97090      5.35988      6.50929        -0.002372      0.000000      0.002965
     -1.97090      1.78663      6.50929        -0.002635     -0.001231     -0.000755
      2.79893      3.57325      5.56697        -0.017057      0.029208      0.050442
     -5.58775      5.35988      5.52593         0.000606     -0.000000     -0.002638
      2.79893      7.14651      5.56697        -0.017057     -0.029208      0.050442
      0.80522      5.35988      4.97207         0.148382     -0.000000      0.175959
      0.80522      1.78663      4.97207         0.006184     -0.001511      0.007839
      0.80522      8.93314      4.97207         0.006184      0.001511      0.007839
      3.13269      5.35988      3.57215         0.022278     -0.000000     -0.045908
     -5.25399      7.14651      3.53111        -0.001515     -0.004436      0.003595
     -5.25399      3.57326      3.53111        -0.001515      0.004436      0.003595
     -4.09244      8.93314      8.13396        -0.014090      0.006226      0.002773
     -4.09244      5.35988      8.13396        -0.006499      0.000000     -0.000263
     -4.09244      1.78663      8.13396        -0.014090     -0.006226      0.002773
      1.88154      5.35988      1.01661         0.002298      0.000000     -0.028855
      1.88154      1.78663      1.01661        -0.006144      0.000250     -0.008062
      1.88154      8.93314      1.01661        -0.006144     -0.000250     -0.008062
      4.18703      3.57325      1.79570         0.000814     -0.002591     -0.015539
     -4.19965      5.35988      1.75466        -0.003519      0.000000     -0.001853
      4.18703      7.14651      1.79570         0.000814      0.002591     -0.015539
      7.15883      5.35988      4.37395        -0.001565      0.000000     -0.003244
     -1.22785      7.14651      4.33291         0.002542     -0.004037     -0.002009
     -1.22785      3.57326      4.33291         0.002542      0.004037     -0.002009
      2.22252      5.35988      5.84148         0.144342      0.000000     -1.015835
     -6.16084      7.14651      5.78071        -0.000020      0.005741     -0.007262
     -6.16084      3.57326      5.78071        -0.000020     -0.005741     -0.007262
     -3.60121      8.93314      6.45628         0.007763     -0.024655     -0.025988
     -3.60121      5.35988      6.45628         0.006057     -0.000000     -0.010529
     -3.60121      1.78663      6.45628         0.007763      0.024655     -0.025988
      3.69791      3.57325      3.37168        -0.016779      0.051849      0.025159
     -4.68877      5.35988      3.33064         0.004572     -0.000000      0.007458
      3.69791      7.14651      3.37168        -0.016779     -0.051849      0.025159
      1.31949      5.35988      2.53361         0.024116     -0.000000      0.065521
      1.31949      1.78663      2.53361         0.010731      0.009134      0.007573
      1.31949      8.93314      2.53361         0.010731     -0.009134      0.007573
     -0.33414      3.57326      8.02484        -0.012288     -0.010289      0.004368
     -8.72082      5.35988      7.98381         0.002184     -0.000000      0.000704
     -0.33414      7.14651      8.02484        -0.012288      0.010289      0.004368
      4.48003      5.35988      0.31042         0.016262     -0.000000      0.042964
     -3.90666      7.14651      0.26938        -0.001788     -0.001881      0.001882
     -3.90666      3.57326      0.26938        -0.001788      0.001881      0.001882
     -1.47895      8.93314      0.73820        -0.000291     -0.000338      0.006670
     -1.47895      5.35988      0.73820        -0.000750     -0.000000      0.004697
     -1.47895      1.78663      0.73820        -0.000291      0.000338      0.006670
 -----------------------------------------------------------------------------------
    total drift:                               -0.051270     -0.043990     -0.002138
```

## Frequencies at the wave vectors that the supercell holds, in THz

(−0.333, −0.333, 0.000): 1.08 1.77 1.79 2.01 2.13 2.37 2.50 2.61 2.93 3.10 3.24 3.69 3.89 4.14 4.48 4.66 4.76 5.22 5.53 5.62 5.71 6.26 6.51 6.63 6.81 7.17 7.35 7.36 7.57 7.91 9.45 9.88 10.62 10.86 11.15 11.34 11.66 11.87 12.00 12.32 12.46 12.66 13.00 13.38 13.49 14.02 14.28 14.63 19.73 20.82 21.65 22.61 23.33 24.30 25.98 26.21 27.04 27.63 28.06 29.00

Further known sources of error: the phonons' missing dipole–dipole term.
